# The study of self-trapping for S1: NaB4SbF16

Its other runs
| Program | Run | Functional | Cutoff or basis | Atoms | k-mesh | Energy (eV) | Levels round the gap (eV) |
| --- | --- | --- | --- | --- | --- | --- | --- |
| VASP | supercell | pbesol | 420 eV | 88 | one point | −504.93375 | −1.909 −1.896 3.952 4.085 |
| VASP | supercell | r2scan+rvv10 | 420 eV | 88 | one point | −672.48597 | −2.339 −2.321 4.189 4.300 |
| VASP | neutral supercell distorted for a carrier | pbesol | 420 eV | 88 | one point | −503.59975 | −1.877 0.255 3.860 4.076 |
| VASP | neutral supercell distorted for a carrier | pbesol | 420 eV | 88 | one point | −503.61281 | −1.867 0.262 3.894 4.088 |
| VASP | neutral supercell distorted for a carrier | pbesol | 420 eV | 88 | one point | −503.61634 | −1.858 0.261 3.895 4.069 |
| VASP | neutral supercell distorted for a carrier | pbesol | 420 eV | 88 | one point | −503.57605 | −1.882 0.284 3.850 4.062 |
| VASP | neutral supercell distorted for a carrier | pbesol | 420 eV | 88 | one point | −502.77446 | −0.520 0.751 3.779 3.861 |
| VASP | neutral supercell distorted for a carrier | pbesol | 420 eV | 88 | one point | −501.93244 | 0.451 1.675 3.603 3.784 |
| VASP | neutral supercell distorted for a carrier | r2scan+rvv10 | 420 eV | 88 | one point | −671.08114 | −2.292 0.102 4.097 4.318 |
| VASP | neutral supercell distorted for a carrier | r2scan+rvv10 | 420 eV | 88 | one point | −671.02437 | −2.312 0.146 4.079 4.339 |
| VASP | supercell | pbesol | 420 eV | 88 | one point | −504.92971 | −1.894 −1.884 3.956 4.096 |
| VASP | supercell | pbesol | 420 eV | 88 | one point | −504.93221 | −1.888 −1.875 3.964 4.099 |
| VASP | neutral supercell distorted for a carrier | pbesol | 420 eV | 88 | one point | −503.90241 | −1.188 −0.752 3.999 4.138 |
| VASP | neutral supercell distorted for a carrier | pbesol | 420 eV | 88 | one point | −504.35055 | −1.421 −0.884 3.956 4.119 |
| VASP | neutral supercell distorted for a carrier | r2scan+rvv10 | 420 eV | 88 | one point | −671.79951 | −1.667 −1.127 4.213 4.330 |
